# A search for the first reaction for S40: Na2Li2TiSiF12

Its self-consistent runs, the preliminary ones and those for corrections included. Energies and band edges depend on the cutoff and k-points, and different programs and functionals share no zero
| Program | Functional | Cutoff (eV) | Cell | Å³/atom | k-points | Energy (eV) | Pressure (GPa) | Largest force (eV/Å) |
| --- | --- | --- | --- | --- | --- | --- | --- | --- |
| VASP | r2scan+rvv10 (spin) | 500 | Li4Ti2F12 | 10.523 | 9 | −143.53589 |  | 0.0385 |
| VASP | r2scan+rvv10 | 600 | Li4Ti2F12 | 10.349 | 6 | −143.55449 | −0.008 | 0.0038 |
| VASP | r2scan+rvv10 | 600 | Li4Ti2F12 | 10.349 | 18 | −143.55454 | −0.084 | 0.0045 |
| VASP | r2scan+rvv10 (spin) | 500 | Li6Si3F18 | 9.631 | 10 | −193.22215 |  | 0.0430 |
| VASP | r2scan+rvv10 | 600 | Li6Si3F18 | 9.460 | 6 | −193.21027 | −0.025 | 0.0088 |
| VASP | r2scan+rvv10 | 600 | Li6Si3F18 | 9.460 | 19 | −193.21031 | −0.156 | 0.0083 |
| VASP | r2scan+rvv10 (spin) | 500 | Na6Ti3F18 | 13.632 | 6 | −209.46399 |  | 0.0530 |
| VASP | r2scan+rvv10 | 600 | Na6Ti3F18 | 13.264 | 3 | −209.42937 | 0.018 | 0.0052 |
| VASP | r2scan+rvv10 | 600 | Na6Ti3F18 | 13.264 | 14 | −209.43341 | 0.083 | 0.0051 |
| VASP | r2scan+rvv10 (spin) | 500 | Mg4O8 | 9.434 | 8 | −85.56784 |  | 0.1088 |
| VASP | r2scan+rvv10 | 600 | Mg4O8 | 9.289 | 6 | −85.58660 | 0.085 | 0.0065 |
| VASP | r2scan+rvv10 | 600 | Mg4O8 | 9.289 | 22 | −85.58614 | 0.089 | 0.0067 |
| VASP | r2scan+rvv10 (spin) | 500 | Mg1O1 | 9.263 | 16 | −15.89598 |  | 0.0000 |
| VASP | r2scan+rvv10 | 600 | Mg1O1 | 9.173 | 16 | −15.89379 | 0.041 | 0.0000 |
| VASP | r2scan+rvv10 | 600 | Mg1O1 | 9.173 | 47 | −15.89402 | 0.042 | 0.0000 |
| VASP | r2scan+rvv10 (spin) | 500 | Mg12O12 | 9.341 | 7 | −189.66485 |  | 0.0317 |
| VASP | r2scan+rvv10 | 600 | Mg12O12 | 9.227 | 6 | −189.64492 | 0.024 | 0.0032 |
| VASP | r2scan+rvv10 | 600 | Mg12O12 | 9.227 | 14 | −189.64770 | 0.016 | 0.0028 |
| VASP | r2scan+rvv10 (spin) | 500 | Mg8O8 | 9.372 | 8 | −126.07959 |  | 0.0653 |
| VASP | r2scan+rvv10 | 600 | Mg8O8 | 9.251 | 8 | −126.07333 | 0.035 | 0.0068 |
| VASP | r2scan+rvv10 | 600 | Mg8O8 | 9.251 | 21 | −126.07379 | 0.041 | 0.0067 |
| VASP | r2scan+rvv10 (spin) | 500 | Li1F1 | 8.176 | 20 | −13.27824 |  | 0.0000 |
| VASP | r2scan+rvv10 | 600 | Li1F1 | 7.865 | 16 | −13.28396 | 0.098 | 0.0000 |
| VASP | r2scan+rvv10 | 600 | Li1F1 | 7.865 | 56 | −13.28395 | −0.220 | 0.0000 |
| VASP | r2scan+rvv10 (spin) | 500 | Mg2F4 | 10.788 | 20 | −42.61829 |  | 0.0567 |
| VASP | r2scan+rvv10 | 600 | Mg2F4 | 10.663 | 16 | −42.62235 | −0.072 | 0.0026 |
| VASP | r2scan+rvv10 | 600 | Mg2F4 | 10.663 | 63 | −42.62247 | −0.071 | 0.0030 |
| VASP | r2scan+rvv10 (spin) | 500 | Si3O6 | 12.652 | 13 | −88.07432 |  | 0.0494 |
| VASP | r2scan+rvv10 | 600 | Si3O6 | 12.206 | 7 | −88.09408 | −0.076 | 0.0245 |
| VASP | r2scan+rvv10 | 600 | Si3O6 | 12.206 | 27 | −88.09413 | −0.072 | 0.0242 |
| VASP | r2scan+rvv10 (spin) | 500 | Na6Li2Ti4F24 | 12.930 | 6 | −281.24898 |  | 0.0505 |
| VASP | r2scan+rvv10 | 600 | Na6Li2Ti4F24 | 12.587 | 3 | −281.21520 | 0.011 | 0.0094 |
| VASP | r2scan+rvv10 | 600 | Na6Li2Ti4F24 | 12.587 | 12 | −281.22526 | 0.100 | 0.0095 |
| VASP | r2scan+rvv10 (spin) | 500 | Mg2F4 | 10.794 | 15 | −42.63151 |  | 0.0286 |
| VASP | r2scan+rvv10 | 600 | Mg2F4 | 10.663 | 12 | −42.62252 | −0.068 | 0.0003 |
| VASP | r2scan+rvv10 | 600 | Mg2F4 | 10.663 | 42 | −42.62253 | −0.066 | 0.0005 |
